# A swap for S1: MnAsTe4F

Its self-consistent runs, the preliminary ones and those for corrections included. Energies and band edges depend on the cutoff and k-points, and different programs and functionals share no zero
| Program | Functional | Cutoff (eV) | Cell | Å³/atom | k-points | Energy (eV) | Pressure (GPa) | Largest force (eV/Å) |
| --- | --- | --- | --- | --- | --- | --- | --- | --- |
| Our DFT code | r2scan+rvv10 (spin) | 500 | Mn2As2Te8F2 | 26.613 | 13 | −75097.37907 | −0.233 | 0.0586 |
| Our DFT code | r2scan+rvv10 (spin) | 500 | Mn2As2Te8F2 | 26.469 | 20 | −75097.39146 | −0.000 | 0.0007 |
| Our DFT code | r2scan+rvv10 (spin) | 500 | Mn2As2Te8F2 | 26.469 | 46 | −75097.38418 | 0.001 | 0.0194 |
| Our DFT code | r2scan+rvv10 (spin) | 500 | Mn2As2Te8F2 | 26.480 | 39 | −75097.38467 | 0.002 | 0.0068 |
| Our DFT code | r2scan+rvv10 (spin) | 500 | Mn12Te48As12F12 | 26.480 | 4 | −450583.31406 | 0.090 | 0.0213 |
| Our DFT code | r2scan+rvv10 (spin) | 500 | Mn12Te48As12F12 | 26.480 | 4 | −450583.62393 | 0.037 | 0.0064 |
| Our DFT code | r2scan+rvv10 (spin) | 500 | Mn12Te48As12F12 | 26.480 | 4 | −450583.63475 | 0.007 | 0.0164 |
| Our DFT code | r2scan+rvv10 (spin) | 500 | Mn2As2Te8F2 | 26.480 | 50 | −75097.39048 | −0.004 | 0.0082 |
| Our DFT code | r2scan+rvv10 (spin) | 500 | Mn2As2Te8F2 | 26.480 | 39 | −75097.38467 |  |  |
| Our DFT code | r2scan+rvv10 (spin) | 500 | Mn2As2Te8F2 | 26.480 | 14 | −75097.37995 | −0.004 | 0.0426 |
| Our DFT code | r2scan+rvv10 (spin) | 500 | Mn12Te48As12F12 | 26.480 | 10 | −450583.69196 | 0.008 | 0.0634 |
| Our DFT code | r2scan+rvv10 (spin) | 500 | Mn12Te48As12F12 | 26.480 | 13 | −450583.67484 | 0.037 | 0.0642 |
| Our DFT code | r2scan+rvv10 (spin) | 500 | Mn12As12Te48F12 | 26.480 | 4 | −450584.28101 | 0.011 | 0.0188 |
